# A search under pressure: Yb2Os3S8O24

DFT here is VASP in r²SCAN+rVV10.

S43 at 5 GPa, as DFT relaxed it:
P1; a 7.166, b 7.297, c 8.480, α 96.4, β 100.6, γ 92.3
Yb 0.966 0.968 0.019
Yb 0.468 0.982 0.484
Os 0.511 0.482 0.492
Os 0.513 0.527 0.988
Os 0.012 0.458 0.479
S 0.219 0.610 0.209
S 0.629 0.823 0.114
S 0.126 0.198 0.389
S 0.841 0.832 0.609
S 0.323 0.122 0.831
S 0.802 0.370 0.783
S 0.724 0.421 0.356
S 0.319 0.633 0.814
O 0.863 0.221 0.873
O 0.955 0.734 0.506
O 0.490 0.250 0.911
O 0.651 0.941 0.984
O 0.296 0.543 0.625
O 0.174 0.764 0.120
O 0.144 0.012 0.439
O 0.795 0.010 0.554
O 0.183 0.218 0.735
O 0.948 0.455 0.708
O 0.054 0.530 0.258
O 0.685 0.394 0.175
O 0.751 0.532 0.890
O 0.301 0.464 0.112
O 0.351 0.248 0.399
O 0.535 0.930 0.233
O 0.401 0.977 0.726
O 0.644 0.734 0.597
O 0.252 0.036 0.958
O 0.366 0.674 0.360
O 0.938 0.841 0.775
O 0.046 0.179 0.215
O 0.629 0.305 0.652
O 0.829 0.800 0.192
Yb has 7 O at 2.11–2.43 Å; Os has 4 or 5 O at 2.02–2.20 Å; S has 1 to 4 O at 1.43–1.64 Å; Os–S contacts of 2.07–2.35 Å.

VASP's OSZICAR for S43 at 5 GPa, and the stress from its OUTCAR, to which the script adds a correction for the finite basis (the Pulay stress):
       N       E                     dE             d eps       ncg     rms          rms(c)
DAV:   1    -0.486037069830E+03   -0.48604E+03   -0.59862E-04 24162   0.247E-01    0.313E-01
DAV:   2    -0.486036959084E+03    0.11075E-03   -0.58565E-04 16296   0.642E-01    0.189E-01
DAV:   3    -0.486036943759E+03    0.15325E-04   -0.10896E-04 15432   0.294E-01    0.114E-01
DAV:   4    -0.486036955743E+03   -0.11984E-04   -0.18709E-05 12831   0.108E-01    0.803E-02
DAV:   5    -0.486036958694E+03   -0.29511E-05   -0.73065E-06 11805   0.295E-02
   1 F= -.48603696E+03 E0= -.48603604E+03  d E =-.184098E-02  mag=     2.0000
  in kB      44.78276    45.75236    45.23774     0.03987     0.01739     0.24244
  external pressure =       45.26 kB  Pullay stress =        0.00 kB

Yb2S3O12 at 5 GPa, as DFT relaxed it:
C2/c; a 20.288, b 6.441, c 6.376, α 90.0, β 107.5, γ 90.0
Yb 8f 0.869 0.853 0.873
S 8f 0.683 0.828 0.673
S 4e 0.000 0.817 0.750
O 8f 0.647 0.686 0.790
O 8f 0.816 0.791 0.522
O 8f 0.858 0.515 0.895
O 8f 0.752 0.873 0.816
O 8f 0.941 0.953 0.638
O 8f 0.976 0.697 0.906
Yb has 8 O at 2.20–2.48 Å; S has 4 O at 1.45–1.50 Å.

VASP's OSZICAR for Yb2S3O12 at 5 GPa, and the stress from its OUTCAR, to which the script adds a correction for the finite basis (the Pulay stress):
DAV:   6    -0.505147814989E+03   -0.14302E+02   -0.14208E+02 38064   0.486E+01    0.247E+02
DAV:   7    -0.420115700301E+03    0.85032E+02   -0.44563E+01 36210   0.435E+01    0.172E+02
DAV:   8    -0.405714001655E+03    0.14402E+02   -0.18764E+01 36930   0.397E+01    0.129E+02
DAV:   9    -0.398402281486E+03    0.73117E+01   -0.18393E+01 35454   0.476E+01    0.127E+02
DAV:  10    -0.398225846162E+03    0.17644E+00   -0.72636E+00 36894   0.276E+01    0.124E+02
DAV:  11    -0.397896499616E+03    0.32935E+00   -0.18541E+00 37029   0.196E+01    0.108E+02
DAV:  12    -0.397555430455E+03    0.34107E+00   -0.11993E+00 36561   0.238E+01    0.108E+02
DAV:  13    -0.397794220619E+03   -0.23879E+00   -0.20527E+00 37452   0.687E+00    0.118E+02
DAV:  14    -0.397781523225E+03    0.12697E-01   -0.17928E-01 35634   0.872E+00    0.130E+02
DAV:  15    -0.397856407977E+03   -0.74885E-01   -0.24645E-01 36759   0.590E+00    0.147E+02
DAV:  16    -0.397818364158E+03    0.38044E-01   -0.96232E-02 33753   0.908E+00    0.137E+02
DAV:  17    -0.398307256631E+03   -0.48889E+00   -0.17909E+00 33555   0.383E+01    0.119E+02
DAV:  18    -0.398499608037E+03   -0.19235E+00   -0.11908E+00 32511   0.339E+01    0.108E+02
DAV:  19    -0.398461736204E+03    0.37872E-01   -0.12799E+00 30090   0.752E+01    0.105E+02
DAV:  20    -0.398492512573E+03   -0.30776E-01   -0.83062E-01 32754   0.157E+01    0.109E+02
DAV:  21    -0.398436042211E+03    0.56470E-01   -0.33103E-01 33762   0.225E+01    0.829E+01
DAV:  22    -0.398588540028E+03   -0.15250E+00   -0.19112E-01 35454   0.129E+01    0.685E+01
DAV:  23    -0.398774775245E+03   -0.18624E+00   -0.10947E-01 35490   0.133E+01    0.720E+01
DAV:  24    -0.398776107843E+03   -0.13326E-02   -0.10753E-01 32880   0.166E+01    0.602E+01
DAV:  25    -0.398791387733E+03   -0.15280E-01   -0.13857E-01 36678   0.510E+00    0.543E+01
DAV:  26    -0.398802944006E+03   -0.11556E-01   -0.66920E-02 36714   0.167E+00    0.535E+01
DAV:  27    -0.398793678126E+03    0.92659E-02   -0.15324E-02 36291   0.794E-01    0.536E+01
DAV:  28    -0.398826131801E+03   -0.32454E-01   -0.12665E-02 33015   0.247E+00    0.586E+01
DAV:  29    -0.398745917114E+03    0.80215E-01   -0.53754E-02 28209   0.197E+01    0.536E+01
DAV:  30    -0.398669899614E+03    0.76017E-01   -0.89422E-02 32448   0.712E+00    0.444E+01
DAV:  31    -0.398673288156E+03   -0.33885E-02   -0.34520E-02 34320   0.130E+00    0.446E+01
DAV:  32    -0.398673092866E+03    0.19529E-03   -0.70306E-03 36525   0.708E-01    0.457E+01
DAV:  33    -0.398667246934E+03    0.58459E-02   -0.45765E-03 33681   0.872E-01    0.453E+01
DAV:  34    -0.398676828136E+03   -0.95812E-02   -0.15102E-02 29973   0.462E+00    0.385E+01
DAV:  35    -0.398767840198E+03   -0.91012E-01   -0.55125E-02 31620   0.771E+00    0.376E+01
DAV:  36    -0.398808482409E+03   -0.40642E-01   -0.21825E-02 33654   0.815E+00    0.338E+01
DAV:  37    -0.398806891093E+03    0.15913E-02   -0.26415E-02 29667   0.144E+01    0.325E+01
DAV:  38    -0.398785384874E+03    0.21506E-01   -0.34230E-02 34626   0.850E+00    0.279E+01
DAV:  39    -0.398758989127E+03    0.26396E-01   -0.18783E-02 33843   0.871E+00    0.216E+01
DAV:  40    -0.398750333130E+03    0.86560E-02   -0.36660E-02 36678   0.498E+00    0.195E+01
DAV:  41    -0.398758204445E+03   -0.78713E-02   -0.22716E-02 36075   0.281E+00    0.178E+01
DAV:  42    -0.398757216838E+03    0.98761E-03   -0.47843E-03 34293   0.771E-01    0.185E+01
DAV:  43    -0.398754489107E+03    0.27277E-02   -0.51836E-04 35193   0.836E-01    0.175E+01
DAV:  44    -0.398754949601E+03   -0.46049E-03   -0.14627E-03 35220   0.110E+00    0.154E+01
DAV:  45    -0.398763753787E+03   -0.88042E-02   -0.68756E-03 32277   0.475E+00    0.126E+01
DAV:  46    -0.398766196684E+03   -0.24429E-02   -0.49825E-03 34167   0.191E+00    0.120E+01
DAV:  47    -0.398768104968E+03   -0.19083E-02   -0.11147E-03 35229   0.172E+00    0.125E+01
DAV:  48    -0.398769050154E+03   -0.94519E-03   -0.10862E-03 33006   0.112E+00    0.124E+01
DAV:  49    -0.398769835446E+03   -0.78529E-03   -0.50959E-04 30108   0.122E+00    0.113E+01
DAV:  50    -0.398771387939E+03   -0.15525E-02   -0.22395E-03 32124   0.361E+00    0.102E+01
DAV:  51    -0.398771757556E+03   -0.36962E-03   -0.19747E-03 34050   0.275E+00    0.871E+00
DAV:  52    -0.398771572274E+03    0.18528E-03   -0.29465E-03 34221   0.171E+00    0.659E+00
DAV:  53    -0.398771923866E+03   -0.35159E-03   -0.22249E-03 36093   0.603E-01    0.619E+00
DAV:  54    -0.398771916837E+03    0.70297E-05   -0.70146E-04 35769   0.223E-01    0.544E+00
DAV:  55    -0.398772082608E+03   -0.16577E-03   -0.10811E-04 22476   0.780E-01    0.528E+00
DAV:  56    -0.398772132370E+03   -0.49763E-04   -0.62754E-05 19956   0.278E-01    0.471E+00
DAV:  57    -0.398772283222E+03   -0.15085E-03   -0.20001E-04 24267   0.140E+00    0.290E+00
DAV:  58    -0.398772319530E+03   -0.36308E-04   -0.22013E-04 29136   0.592E-01    0.274E+00
DAV:  59    -0.398772432109E+03   -0.11258E-03   -0.12656E-04 25275   0.532E-01    0.257E+00
DAV:  60    -0.398772491417E+03   -0.59308E-04   -0.82257E-05 22692   0.612E-01    0.248E+00
DAV:  61    -0.398772538252E+03   -0.46836E-04   -0.50638E-05 22854   0.442E-01    0.246E+00
DAV:  62    -0.398772601302E+03   -0.63050E-04   -0.63944E-05 22566   0.381E-01    0.225E+00
DAV:  63    -0.398772618846E+03   -0.17544E-04   -0.17326E-04 25770   0.622E-02    0.219E+00
DAV:  64    -0.398772623130E+03   -0.42839E-05   -0.46979E-06 11406   0.504E-02
   1 F= -.39877262E+03 E0= -.39877262E+03  d E =-.103207E-43  mag=     4.0000
  in kB      48.12751    48.62840    48.42628     0.00000     0.00000    -1.00790
  external pressure =       48.39 kB  Pullay stress =        0.00 kB

SO3 at 5 GPa, as DFT relaxed it:
P21/c; a 5.770, b 3.893, c 8.178, α 90.0, β 109.8, γ 90.0
S 4e 0.810 0.022 0.703
O 4e 0.303 0.788 0.449
O 4e 0.690 0.666 0.297
O 4e 0.999 0.229 0.346
S has 4 O at 1.40–1.62 Å.

VASP's OSZICAR for SO3 at 5 GPa, and the stress from its OUTCAR, to which the script adds a correction for the finite basis (the Pulay stress):
       N       E                     dE             d eps       ncg     rms          rms(c)
DAV:   1    -0.118637254875E+03   -0.11864E+03   -0.23617E+00  5524   0.168E+01    0.192E+00
DAV:   2    -0.118581999011E+03    0.55256E-01   -0.22247E-01  5816   0.369E+00    0.141E+00
DAV:   3    -0.118583937495E+03   -0.19385E-02   -0.45221E-02  5884   0.127E+00    0.951E-01
DAV:   4    -0.118584937344E+03   -0.99985E-03   -0.74692E-03  6280   0.894E-01    0.190E-01
DAV:   5    -0.118584194072E+03    0.74327E-03   -0.28600E-03  6064   0.606E-01    0.456E-02
DAV:   6    -0.118584178853E+03    0.15219E-04   -0.33715E-04  5232   0.129E-01    0.338E-02
DAV:   7    -0.118584183715E+03   -0.48619E-05   -0.28030E-05  5016   0.390E-02    0.166E-02
DAV:   8    -0.118584187515E+03   -0.37997E-05   -0.61103E-06  2840   0.179E-02
   1 F= -.11858419E+03 E0= -.11858419E+03  d E =-.200826E-16
  in kB      45.87809    46.10041    45.83829     0.00000     0.00000    -0.05788
  external pressure =       45.94 kB  Pullay stress =        0.00 kB

OsS2 at 5 GPa, as DFT relaxed it:
Pa-3; a 5.586, b 5.586, c 5.586, α 90.0, β 90.0, γ 90.0
Os 4a 0.000 0.500 0.500
S 8c 0.385 0.115 0.885
Os has 6 neighbours at 2.34 Å; S has 4 neighbours at 2.22–2.34 Å.

VASP's OSZICAR for OsS2 at 5 GPa, and the stress from its OUTCAR, to which the script adds a correction for the finite basis (the Pulay stress):
       N       E                     dE             d eps       ncg     rms          rms(c)
DAV:   1    -0.284333735659E+03   -0.28433E+03   -0.25373E+00  1736   0.791E+00    0.166E+01
DAV:   2    -0.284350803114E+03   -0.17067E-01   -0.10951E-01  1984   0.116E+00    0.111E+01
DAV:   3    -0.284361383209E+03   -0.10580E-01   -0.33735E-02  1912   0.773E-01    0.166E+00
DAV:   4    -0.284356561475E+03    0.48217E-02   -0.10357E-02  1832   0.442E-01    0.324E-01
DAV:   5    -0.284356871566E+03   -0.31009E-03   -0.16353E-03  1972   0.131E-01    0.975E-02
DAV:   6    -0.284356879216E+03   -0.76497E-05   -0.29841E-05  1800   0.216E-02    0.108E-01
DAV:   7    -0.284356878637E+03    0.57928E-06   -0.24594E-05  1788   0.222E-02
   1 F= -.28435688E+03 E0= -.28435688E+03  d E =-.136517E-06
  in kB      45.51305    45.51305    45.51305     0.00000    -0.00000    -0.00000
  external pressure =       45.51 kB  Pullay stress =        0.00 kB
